# More states and competing phases in DFT: Cs6KTlZn6Au4Cl24

DFT here is VASP in r²SCAN+rVV10.

K2ZnCl4, as DFT relaxed it:
Pna21; a 8.800, b 12.396, c 7.019, α 90.0, β 90.0, γ 90.0
K 4a 0.981 0.820 0.744
K 4a 0.115 0.430 0.748
Zn 4a 0.285 0.574 0.256
Cl 4a 0.173 0.651 0.512
Cl 4a 0.685 0.095 0.250
Cl 4a 0.038 0.923 0.282
Cl 4a 0.817 0.342 0.502
K has 8 Cl at 3.07–3.59 Å; Zn has 4 Cl at 2.23–2.27 Å.

The relaxation of K2ZnCl4 on the coarser k-mesh, printed by the script:
step   energy/eV  volume/Å³  force/(eV/Å)  pressure/GPa  cycles
   1  -245.39815    805.392        0.0527        -0.585       9
   2  -245.45226    789.386        0.0474        -0.318      15
   3  -245.48627    765.722         0.036         0.052      15

VASP's OSZICAR for K2ZnCl4, on the final 4×3×2 k-mesh:
       N       E                     dE             d eps       ncg     rms          rms(c)
DAV:   1    -0.245528010934E+03   -0.24553E+03   -0.54516E+00  4845   0.122E+01    0.312E+00
DAV:   2    -0.245508050764E+03    0.19960E-01   -0.64459E-01  5940   0.131E+01    0.262E+00
DAV:   3    -0.245514128145E+03   -0.60774E-02   -0.55230E-02  6210   0.172E+00    0.165E+00
DAV:   4    -0.245516375304E+03   -0.22472E-02   -0.13707E-02  6300   0.145E+00    0.257E-01
DAV:   5    -0.245516502758E+03   -0.12745E-03   -0.38448E-03  5985   0.817E-01    0.203E-01
DAV:   6    -0.245516488106E+03    0.14652E-04   -0.33972E-04  6420   0.104E-01    0.151E-01
DAV:   7    -0.245516477481E+03    0.10625E-04   -0.22654E-04  5655   0.544E-02    0.291E-02
DAV:   8    -0.245516466287E+03    0.11194E-04   -0.25578E-05  4185   0.464E-02    0.132E-02
DAV:   9    -0.245516466930E+03   -0.64242E-06   -0.85961E-06  3045   0.199E-02
   1 F= -.24551647E+03 E0= -.24551647E+03  d E =-.105976E-11

KZnCl3, as DFT relaxed it:
C2/m; a 11.984, b 9.388, c 4.645, α 90.0, β 90.0, γ 90.0
K 4i 0.292 0.500 0.752
Zn 4h 0.000 0.674 0.500
Cl 4i 0.104 0.500 0.258
Cl 8j 0.874 0.205 0.250
K has 8 Cl at 3.17–3.41 Å; Zn has 4 Cl at 2.21–2.34 Å.

The relaxation of KZnCl3 on the coarser k-mesh, printed by the script:
step  energy/eV  volume/Å³  force/(eV/Å)  pressure/GPa  cycles
   1  -85.53866    273.268        0.0715        -0.556       9
   2  -85.55795    267.833        0.0697        -0.223      11
   3  -85.57268    261.188        0.0255         0.084      10
   4  -85.57356     261.28        0.0063         0.045      13

VASP's OSZICAR for KZnCl3, on the final 5×3×3 k-mesh:
       N       E                     dE             d eps       ncg     rms          rms(c)
DAV:   1    -0.856869485400E+02   -0.85687E+02   -0.33779E+00  3048   0.501E+01    0.258E+00
DAV:   2    -0.855718057900E+02    0.11514E+00   -0.10908E+00  2944   0.328E+01    0.148E+00
DAV:   3    -0.855732954119E+02   -0.14896E-02   -0.75015E-02  3096   0.201E+00    0.879E-01
DAV:   4    -0.855735850002E+02   -0.28959E-03   -0.12466E-02  3624   0.110E+00    0.197E-01
DAV:   5    -0.855735712851E+02    0.13715E-04   -0.28013E-03  3232   0.736E-01    0.124E-01
DAV:   6    -0.855735015743E+02    0.69711E-04   -0.28003E-04  3440   0.272E-01    0.697E-02
DAV:   7    -0.855734788548E+02    0.22719E-04   -0.52789E-05  3224   0.106E-01    0.243E-02
DAV:   8    -0.855734744674E+02    0.43875E-05   -0.85684E-06  2280   0.871E-02    0.400E-03
DAV:   9    -0.855734717334E+02    0.27340E-05   -0.26920E-06  1656   0.337E-02
   1 F= -.85573472E+02 E0= -.85573472E+02  d E =-.695992E-22

KTlCl4, as DFT relaxed it:
I41/a (origin choice 1); a 6.881, b 6.881, c 14.906, α 90.0, β 90.0, γ 90.0
K 4b 0.000 0.000 0.500
Tl 4a 0.000 0.500 0.250
Cl 16f 0.827 0.747 0.339
K has 8 Cl at 3.14–3.20 Å; Tl has 4 Cl at 2.46 Å.

The relaxation of KTlCl4 on the coarser k-mesh, printed by the script:
step   energy/eV  volume/Å³  force/(eV/Å)  pressure/GPa  cycles
   1  -184.27349    373.303        0.0138        -0.751       8
   2  -184.30515    365.885        0.0129        -0.475      10
   3   -184.3292     352.92        0.0064         0.075      11

VASP's OSZICAR for KTlCl4, on the final 4×4×3 k-mesh:
       N       E                     dE             d eps       ncg     rms          rms(c)
DAV:   1    -0.184347139015E+03   -0.18435E+03   -0.26745E+00  4392   0.138E+01    0.254E+00
DAV:   2    -0.184327031576E+03    0.20107E-01   -0.12276E-01  4704   0.518E+00    0.154E+00
DAV:   3    -0.184329856246E+03   -0.28247E-02   -0.32645E-02  4352   0.188E+00    0.316E-01
DAV:   4    -0.184329505227E+03    0.35102E-03   -0.49641E-03  4576   0.995E-01    0.151E-01
DAV:   5    -0.184329577177E+03   -0.71950E-04   -0.50851E-04  4144   0.207E-01    0.456E-02
DAV:   6    -0.184329583326E+03   -0.61486E-05   -0.46387E-05  4256   0.665E-02    0.182E-02
DAV:   7    -0.184329584471E+03   -0.11457E-05   -0.47407E-06  2616   0.312E-02
   1 F= -.18432958E+03 E0= -.18432958E+03  d E =-.107592E-35

Cs11Tl6Cl29, as DFT relaxed it:
C2/m; a 42.417, b 7.438, c 9.173, α 90.0, β 90.6, γ 90.0
Cs 2a 0.000 0.000 0.000
Cs 4i 0.181 0.500 0.450
Cs 4i 0.217 0.000 0.807
Cs 4i 0.097 0.000 0.339
Cs 4i 0.146 0.500 0.985
Cs 4i 0.049 0.500 0.661
Tl 4i 0.228 0.000 0.299
Tl 4i 0.103 0.000 0.811
Tl 4i 0.051 0.500 0.183
Cl 4i 0.178 0.000 0.448
Cl 8j 0.474 0.753 0.670
Cl 4i 0.144 0.000 0.006
Cl 8j 0.211 0.739 0.137
Cl 8j 0.073 0.743 0.000
Cl 8j 0.125 0.738 0.667
Cl 4i 0.216 0.500 0.789
Cl 2b 0.000 0.500 0.000
Cl 4i 0.104 0.500 0.320
Cl 4i 0.051 0.000 0.681
Cl 4f 0.250 0.750 0.500
Cs has 10 to 12 Cl at 3.43–3.92 Å; Tl has 6 Cl at 2.48–2.89 Å.

The relaxation of Cs11Tl6Cl29 on the coarser k-mesh, printed by the script:
step   energy/eV  volume/Å³  force/(eV/Å)  pressure/GPa  cycles
   1   -848.3919   1527.605        0.2056        -0.593      10
   2  -848.51465   1497.251        0.2072        -0.315      10
   3  -848.63173     1471.3        0.1087        -0.123      10
   4  -848.66807   1446.888        0.0245         0.087      10

VASP's OSZICAR for Cs11Tl6Cl29, on the final 3×3×1 k-mesh:
       N       E                     dE             d eps       ncg     rms          rms(c)
DAV:   1    -0.848703588010E+03   -0.84870E+03   -0.88128E+00  3405   0.105E+01    0.555E+00
DAV:   2    -0.848711749562E+03   -0.81616E-02   -0.58368E-01  4110   0.295E+00    0.411E+00
DAV:   3    -0.848710871172E+03    0.87839E-03   -0.60717E-02  3915   0.846E-01    0.156E+00
DAV:   4    -0.848713582304E+03   -0.27111E-02   -0.19310E-02  4050   0.370E-01    0.292E-01
DAV:   5    -0.848713365756E+03    0.21655E-03   -0.20622E-03  4095   0.143E-01    0.200E-01
DAV:   6    -0.848713304683E+03    0.61072E-04   -0.86717E-04  3960   0.726E-02    0.601E-02
DAV:   7    -0.848713319684E+03   -0.15001E-04   -0.10503E-04  3600   0.341E-02    0.302E-02
DAV:   8    -0.848713312031E+03    0.76529E-05   -0.22395E-05  2385   0.198E-02
   1 F= -.84871331E+03 E0= -.84871331E+03  d E =-.577053E-42
